# Powder patterns and thermal motion: K12Mg4Zn3Sn5F36, polymorph F3

DFT here is VASP in r²SCAN+rVV10.

The nominal charges in K12Mg4Zn3Sn5F36 are K +1, Mg +2, Zn +2, Sn +2 and F -1.

Conventional cell of ordering F3-6 at 300 K, from DFT's static cell and the learned potential's expansion by zero-point and thermal motion together
Polymorph F3 is an ensemble of orderings. Patterns were simulated for ordering F3-6 (P1, 60 atoms), ordering F3-1 (P1, 60 atoms) and ordering S149 (P1, 60 atoms), which stand for 48%, 47% and 6% of its weight at 300 K, each for itself and for any uncalculated orderings that are assigned to it. The drawn pattern is their sum with those weights. Each is a periodic ordering, so disorder within a crystal isn't included. The tables here are for ordering F3-6 alone.
| Space group | a (Å) | b | c | α (°) | β | γ |
| --- | --- | --- | --- | --- | --- | --- |
| P1 | 8.096 | 8.140 | 15.041 | 75.9 | 77.5 | 89.9 |

Its highest X-ray peaks from 2θ = 3.1° to 70°, simulated for a wavelength of 1.5406 Å and lines 0.12° wide, each given by the reflection that adds the most at its top, and how far the learned potential's own cell would shift that
| h k l | d (Å) | 2θ (°) | Peak's height (highest = 100) | Shift in 2θ (°) |
| --- | --- | --- | --- | --- |
| 0 0 3 | 4.739 | 18.71 | 46 | −0.23 |
| 0 2 4 | 3.045 | 29.31 | 48 | −0.20 |
| 2 0 4 | 2.994 | 29.82 | 59 | −0.25 |
| 2 −2 0 | 2.867 | 31.17 | 100 | −0.06 |
| 0 4 2 | 2.034 | 44.50 | 61 | −0.03 |
| 4 0 2 | 2.021 | 44.81 | 43 | −0.07 |

Mean square displacements in ordering F3-6 at 300 K, in the learned potential (Å²)
| F | Mg | K | Zn | Sn |
| --- | --- | --- | --- | --- |
| 0.0195 | 0.0080 | 0.0167 | 0.0088 | 0.0164 |

Limits and warnings
Texture, absorption, anomalous scattering and diffuse scattering are left out.
Each ordering is periodic, so lines that come only from its order would be weaker, broader or absent in a disordered sample.
In ordering F3-6 51% of the rms force at 600 K isn't harmonic, so its values at that temperature and above are rough.
For K in ordering F3-6 43% of the rms force isn't harmonic at 300 K, so that element's motion is rough from there.
In ordering F3-1 56% of the rms force at 600 K isn't harmonic, so its values at that temperature and above are rough.
For K in ordering F3-1 42% of the rms force isn't harmonic at 300 K, so that element's motion is rough from there.
In ordering S149 51% of the rms force at 600 K isn't harmonic, so its values at that temperature and above are rough.
For K in ordering S149 46% of the rms force isn't harmonic at 300 K, so that element's motion is rough from there.
No separate long-range electric term is added to the phonons, so the splitting of longitudinal from transverse optical modes is missing at Γ and rough near it.
